# Thermal expansion and heat capacity: Na8Li7Ga7Cu8Br30, polymorph S4

The nominal charges in Na8Li7Ga7Cu8Br30 are Na +1, Li +1, Ga +1, Cu +1 and Br -1.

The phonons here are calculated in the learned interatomic potential that was used for the structure search.

## Polymorph S4

The structure (P1, 60 atoms) was taken from DFT and relaxed again in the learned potential, since phonons need a structure at rest in the forces that are used. Its volume went from 24.203 to 24.409 Å³ per atom, a change of 0.9%, and the furthest that an atom moved within the cell was 0.374 Å. The conventional cell is then a = 10.664, b = 12.503 and c = 13.159 Å, with α = 111.9°, β = 96.1° and γ = 110.7°.

The force constants come from moving each of the 60 atoms of the primitive cell by ±0.02 Å along three axes, in a supercell of 1800 atoms whose shortest repeat is 36.7 Å. On a mesh of 8×6×6 wave vectors, which avoids Γ, the frequencies reach 11.14 THz and average 3.48 THz. The lowest is 0.09 THz, so none is imaginary.

The harmonic modes give the following.

| T (K) | Heat capacity at a fixed cell (J/(K mol of atoms)) | Vibrational entropy (J/(K mol of atoms)) |
| --- | --- | --- |
| 50 | 12.50 | 8.89 |
| 100 | 19.40 | 20.07 |
| 150 | 22.02 | 28.51 |
| 200 | 23.18 | 35.02 |
| 250 | 23.77 | 40.26 |
| 300 | 24.11 | 44.63 |
| 350 | 24.32 | 48.37 |
| 400 | 24.47 | 51.62 |
| 450 | 24.56 | 54.51 |
| 500 | 24.63 | 57.10 |
| 600 | 24.73 | 61.60 |
| 700 | 24.78 | 65.42 |
| 800 | 24.82 | 68.73 |
| 900 | 24.85 | 71.66 |
| 1000 | 24.86 | 74.28 |

As a test, six supercells were drawn from the harmonic phonons' own distribution of displacements, with zero-point motion. This is the rms force that the harmonic constants miss in them, as a share of the whole, at the first of 100, 300 and 600 K where it passes 40%. The test's supercell is smaller than the phonons', and has harmonic constants of its own. A large share need not shift an element's mean frequency much.

| T (K) | All atoms of S4 | Li | Na | Cu | Ga | Br |
| --- | --- | --- | --- | --- | --- | --- |
| 100 | 41% | 66% | 27% | 35% | 27% | 39% |

Polymorph S4's thermal expansion couldn't be calculated. It has atoms that moved by 0.24 Å under one sign of the yy strain and 0.05 Å under the other, and so fell into another minimum, which spoils the derivatives with strain. For these phonons DFT's structure of S4 was relaxed afresh in the learned potential, which changed it by 0.9% in volume and up to 0.37 Å in an atom's place. The phonons are those of the result, which can differ from the search's structure too. In S4 41% of the rms force at 100 K isn't harmonic, so its values at that temperature and above are rough. No separate long-range electric term is added to the phonons, so the splitting of longitudinal from transverse optical modes is missing at Γ and rough near it. Values above room temperature assume that the phase survives.
